# Thermal expansion and heat capacity: V2Fe5Te2S8, polymorph S611

The nominal charges in V2Fe5Te2S8 are V +5, Fe +2, Te -2 and S -2.

Thermal expansion and heat capacity of polymorph S611, from harmonic phonons in the learned potential
| At 300 K | Value | Error bar | The bar covers |
| --- | --- | --- | --- |
| Volume expansion, first order (10⁻⁶/K) | 40.1 | ±15.7 | supercell, mesh and strain; the two theories |
| Volume expansion, quasi-harmonic over volume (10⁻⁶/K) | 28.5 | ±11.9 | the two theories; the fit's range |
| Grüneisen parameter, αBV/Cv | 0.96 | ±0.38 | supercell, mesh and strain; the two theories |
| Cp (J/(K mol of atoms)) | 23.29 | ±0.27 | supercell, mesh and strain; the expansion's bar |
| Vibrational entropy (J/(K mol of atoms)) | 32.74 | ±0.07 | supercell, mesh and strain |
| Static bulk modulus (GPa) | 51.5 | ±0.1 | supercell, mesh and strain |
| Bulk modulus, quasi-harmonic over volume (GPa) | 53.4 | ±10.5 | the fit's range |
| Cp (J/(g K)) | 0.444 | ±0.005 | supercell, mesh and strain; the expansion's bar |
| Debye temperature of the hot limit, from the mean square frequency (K) | 383 | not calculated | nothing |

Linear expansion of S611 at 300 K, to first order (10⁻⁶/K)
| Run | Along a | Along b | Along c | Least principal value | Middle | Greatest |
| --- | --- | --- | --- | --- | --- | --- |
| Main | 24.2 | 10.6 | 6.2 | 2.8 | 10.7 | 26.7 |
| Repeated with other settings | 12.4 | 10.1 | 5.0 | −8.9 | 10.1 | 28.4 |

Against temperature
| T (K) | Volume expansion, first order (10⁻⁶/K) | Volume expansion, quasi-harmonic over volume (10⁻⁶/K) | Cp, first order (J/(g K)) | Bulk modulus, quasi-harmonic over volume (GPa) |
| --- | --- | --- | --- | --- |
| 100 | 26.0 | 15.2 | 0.277 | 53.3 |
| 200 | 36.8 | 25.7 | 0.404 | 53.3 |
| 300 | 40.1 | 28.5 | 0.444 | 53.4 |
| 400 | 41.4 | 29.3 | 0.461 | 53.4 |
| 600 | 42.4 | 29.1 | 0.477 | 53.7 |
| 900 | 42.9 | 27.7 | 0.488 | 54.3 |

Sources of the error bar on the first-order volume expansion of S611, added in quadrature
| Source | Arithmetic | Change (10⁻⁶/K) |
| --- | --- | --- |
| supercell, mesh and strain | 29.61 − 40.11 | −10.50 |
| the two theories | 28.50 − 40.11 | −11.61 |

Limits and warnings
No bar covers anharmonicity beyond the quasi-harmonic level or the functional's error. Over all directions, the two runs' linear expansions of S611 differ by up to 31.6 × 10⁻⁶/K, or 132% of the range of the main run's principal values, so the anisotropy isn't resolved.
Even at 100 K the two routes give 26.0 and 15.2 × 10⁻⁶/K for S611, so their difference may be partly numerical.
For these phonons DFT's structure of S611 was relaxed afresh in the learned potential, which changed it by −0.8% in volume and up to 0.30 Å in an atom's place. The phonons are those of the result, which can differ from the search's structure too.
With the force constants interpolated between the supercell's own wave vectors, S611 has imaginary modes down to 2.30i THz, which are left out of any sum that meets them. At q = (−1/5, −4/15, −4/15) in the conventional cell's reciprocal axes, interpolation gives 2.30i THz, and a supercell that holds that wave vector gives 2.27i THz. So the structure may distort when cold, and values that hang on the lowest modes are unsure.
The potential has no spins, so magnetic order, its heat capacity and its coupling to the lattice are left out.
In S611 44% of the rms force at 600 K isn't harmonic, so its values at that temperature and above are rough.
For Te in S611 42% of the rms force isn't harmonic at 300 K, so that element's motion is rough from there.
No separate long-range electric term is added to the phonons, so the splitting of longitudinal from transverse optical modes is missing at Γ and rough near it.
Values above room temperature assume that the phase survives. The electrons' heat capacity is left out.

Wall time and hardware
The relaxation and the phonons at rest, under strain and at each volume, with their tests, in the learned potential, for S611 (34 atoms in the cell): 208 s on one H100 and 20 CPU cores, both shared with up to five other calculations.


The route over volume fits a parabola to the phonons' free energy and entropy. On the same volumes, other polynomials give:
| T (K) | Fit | Volume expansion (10⁻⁶/K) | Bulk modulus (GPa) |
| --- | --- | --- | --- |
| 300 | Parabola, as above | 28.5 | 53.4 |
| 300 | Cubic | 21.7 | 71.3 |
| 300 | Quartic | 29.3 | 65.1 |


The quasi-harmonic bulk modulus rises on warming here, which is suspect. The scan over volume keeps the shape of least static
  energy at each volume, and not that of least free energy. In another structure, where that was tested by freeing all six
  strains, it had left the expansion above 300 K too low. So the quasi-harmonic values are rough, most of all when hot.